# A swap for F1-1: Ti2Sn3S7O28

Its self-consistent runs, the preliminary ones and those for corrections included. Energies and band edges depend on the cutoff and k-points, and different programs and functionals share no zero. A gap that is reported also takes in k-points off these meshes
| Program | Functional | Cutoff (eV) | Cell | Å³/atom | k-points | Energy (eV) | Band edges on its mesh (eV) | Pressure (GPa) | Largest force (eV/Å) |
| --- | --- | --- | --- | --- | --- | --- | --- | --- | --- |
| Our DFT code | r2scan+rvv10 | 500 | Ti2Sn3S7O28 | 13.728 | 11 | −45360.82166 | 3.9540 6.2115 | 0.313 | 0.1921 |
| Our DFT code | r2scan+rvv10 | 500 | Ti2Sn3S7O28 | 13.740 | 11 | −45360.82669 | 3.9528 6.1994 | 0.001 | 0.0029 |
| Our DFT code | r2scan+rvv10 | 500 | Ti2Sn3S7O28 | 13.740 | 43 | −45360.82679 | 3.9547 6.1995 | 0.001 | 0.0030 |
| Our DFT code | r2scan+rvv10 | 500 | Ti6Sn9S21O84 | 13.740 | 3 | −136082.41802 | 3.8969 6.2052 | −0.112 | 0.0115 |
| Our DFT code | r2scan+rvv10 (spin) | 500 | Ti6Sn9S21O84 | 13.740 | 3 | −136082.41802 | 3.8969 6.2051 | −0.112 | 0.0116 |
| Our DFT code | r2scan+rvv10 (spin) | 500 | Ti6Sn9S21O84 | 13.740 | 3 | −136082.41802 | 3.8969 6.2052 | −0.112 | 0.0115 |
| Our DFT code | r2scan+rvv10 | 500 | Ti6Sn9S21O84 | 13.740 | 3 | −136081.93853 | 4.2545 6.0484 | −0.013 | 0.0155 |
| Our DFT code | r2scan+rvv10 (spin) | 500 | Ti6Sn9S21O84 | 13.740 | 3 | −136081.93853 | 4.2545 6.0484 | −0.013 | 0.0155 |
| Our DFT code | r2scan+rvv10 | 500 | Ti2Sn3S7O28 | 13.740 | 19 | −45360.82680 | 3.9471 6.2001 | 0.001 | 0.0030 |
| Our DFT code | r2scan+rvv10 | 500 | Ti2Sn3S7O28 | 13.740 | 11 | −45360.82669 | 3.9528 6.1994 |  |  |
| Our DFT code | r2scan+rvv10 | 500 | Ti2Sn3S7O28 | 13.740 | 7 | −45360.82665 | 3.9528 6.1994 | 0.001 | 0.0030 |
| Our DFT code | r2scan+rvv10 | 500 | Ti6Sn9S21O84 | 13.740 | 7 | −136082.41842 | 3.9007 6.2048 | −0.111 | 0.0116 |
| Our DFT code | r2scan+rvv10 | 500 | Ti6Sn9S21O84 | 13.740 | 3 | −136082.47991 | 3.9534 6.1994 | 0.000 | 0.0026 |
